# More states and competing phases in DFT: Al5Bi2Cl21

DFT here is VASP in r²SCAN+rVV10.

S3, as DFT relaxed it:
P-1; a 9.210, b 10.523, c 15.472, α 83.9, β 84.1, γ 68.4
Al 2i 0.368 0.618 0.566
Al 2i 0.368 0.947 0.566
Al 2i 0.826 0.102 0.825
Al 2i 0.901 0.487 0.305
Al 2i 0.896 0.815 0.305
Bi 2i 0.521 0.311 0.983
Bi 2i 0.788 0.760 0.840
Cl 2i 0.637 0.880 0.544
Cl 2i 0.390 0.760 0.667
Cl 2i 0.373 0.080 0.676
Cl 2i 0.346 0.805 0.467
Cl 2i 0.098 0.048 0.587
Cl 2i 0.472 0.891 0.893
Cl 2i 0.521 0.451 0.120
Cl 2i 0.445 0.813 0.166
Cl 2i 0.797 0.600 0.992
Cl 2i 0.168 0.761 0.068
Cl 2i 0.630 0.551 0.323
Cl 2i 0.637 0.517 0.543
Cl 2i 0.903 0.312 0.411
Cl 2i 0.832 0.265 0.714
Cl 2i 0.843 0.930 0.937
Cl 2i 0.097 0.021 0.807
Cl 2i 0.810 0.960 0.722
Cl 2i 0.906 0.634 0.407
Cl 2i 0.874 0.675 0.205
Cl 2i 0.099 0.640 0.811
Cl 2i 0.829 0.595 0.706
Al has 6 Cl at 2.30–2.34 Å; Bi has 6 Cl at 2.67–2.80 Å.

The relaxation of S3 on the coarser k-mesh, printed by the script:
step   energy/eV  volume/Å³  force/(eV/Å)  pressure/GPa  cycles
   1  -631.03554   1372.039        0.2375         0.874      13
   2  -631.03329   1399.631        0.2296         0.544      10
   3  -631.09729   1386.185        0.0548         0.064      12
   4  -631.09879   1382.941        0.0548         0.014      11
   5  -631.10412   1382.869         0.008         0.088      13

VASP's OSZICAR for S3, on the final 3×3×2 k-mesh:
       N       E                     dE             d eps       ncg     rms          rms(c)
DAV:   1    -0.631088451681E+03   -0.63109E+03   -0.10330E+01  6060   0.982E+00    0.583E+00
DAV:   2    -0.631115928410E+03   -0.27477E-01   -0.80808E-01  9030   0.361E+00    0.459E+00
DAV:   3    -0.631105245739E+03    0.10683E-01   -0.94395E-02  6945   0.101E+00    0.859E-01
DAV:   4    -0.631107347929E+03   -0.21022E-02   -0.37030E-02  8115   0.468E-01    0.737E-01
DAV:   5    -0.631107502520E+03   -0.15459E-03   -0.26120E-03  7575   0.117E-01    0.827E-01
DAV:   6    -0.631107275105E+03    0.22741E-03   -0.15477E-04  8535   0.446E-02    0.840E-01
DAV:   7    -0.631108045149E+03   -0.77004E-03   -0.57498E-03  7695   0.205E-01    0.112E+00
DAV:   8    -0.631108237603E+03   -0.19245E-03   -0.35477E-03  7395   0.132E-01    0.126E+00
DAV:   9    -0.631108209773E+03    0.27830E-04   -0.17192E-04  7725   0.341E-02    0.131E+00
DAV:  10    -0.631108680036E+03   -0.47026E-03   -0.72375E-05  6480   0.288E-02    0.148E+00
DAV:  11    -0.631109758567E+03   -0.10785E-02   -0.42867E-04  7695   0.614E-02    0.183E+00
DAV:  12    -0.631109775293E+03   -0.16726E-04   -0.27965E-04  6525   0.328E-02    0.184E+00
DAV:  13    -0.631109707340E+03    0.67953E-04   -0.61707E-06  3645   0.107E-02    0.183E+00
DAV:  14    -0.631109534573E+03    0.17277E-03   -0.54306E-06  3600   0.115E-02    0.178E+00
DAV:  15    -0.631107904608E+03    0.16300E-02   -0.61802E-04  7335   0.683E-02    0.127E+00
DAV:  16    -0.631107223306E+03    0.68130E-03   -0.10246E-03  7440   0.593E-02    0.933E-01
DAV:  17    -0.631106983375E+03    0.23993E-03   -0.15395E-04  7800   0.287E-02    0.759E-01
DAV:  18    -0.631106832096E+03    0.15128E-03   -0.57119E-05  6300   0.169E-02    0.668E-01
DAV:  19    -0.631106546561E+03    0.28554E-03   -0.12430E-04  6780   0.252E-02    0.471E-01
DAV:  20    -0.631106244907E+03    0.30165E-03   -0.33432E-04  7845   0.367E-02    0.195E-01
DAV:  21    -0.631106204516E+03    0.40391E-04   -0.71880E-05  6375   0.191E-02    0.126E-01
DAV:  22    -0.631106180752E+03    0.23763E-04   -0.91414E-06  3465   0.103E-02    0.103E-01
DAV:  23    -0.631106165769E+03    0.14983E-04   -0.11186E-05  3180   0.133E-02
   1 F= -.63110617E+03 E0= -.63110617E+03  d E =-.770619E-48

S4, as DFT relaxed it:
P-1; a 10.515, b 10.538, c 13.583, α 79.9, β 82.6, γ 69.4
Al 2i 0.806 0.899 0.305
Al 2i 0.481 0.894 0.306
Al 2i 0.742 0.837 0.830
Al 2i 0.380 0.633 0.435
Al 2i 0.049 0.634 0.435
Bi 2i 0.109 0.795 0.844
Bi 2i 0.669 0.540 0.990
Cl 2i 0.545 0.661 0.309
Cl 2i 0.660 0.904 0.188
Cl 2i 0.339 0.927 0.179
Cl 2i 0.314 0.867 0.430
Cl 2i 0.630 0.876 0.423
Cl 2i 0.392 0.130 0.301
Cl 2i 0.571 0.823 0.953
Cl 2i 0.925 0.843 0.711
Cl 2i 0.821 0.601 0.827
Cl 2i 0.877 0.819 0.959
Cl 2i 0.885 0.602 0.560
Cl 2i 0.229 0.646 0.319
Cl 2i 0.909 0.664 0.308
Cl 2i 0.199 0.622 0.552
Cl 2i 0.951 0.870 0.430
Cl 2i 0.497 0.542 0.858
Cl 2i 0.161 0.517 0.860
Cl 2i 0.224 0.727 0.028
Cl 2i 0.477 0.398 0.438
Cl 2i 0.720 0.132 0.309
Cl 2i 0.963 0.930 0.173
Al has 6 Cl at 2.30–2.36 Å; Bi has 6 Cl at 2.67–2.79 Å.

The relaxation of S4 on the coarser k-mesh, printed by the script:
step   energy/eV  volume/Å³  force/(eV/Å)  pressure/GPa  cycles
   1  -630.95351   1375.957        0.3019         0.887      14
   2  -630.94896   1402.885        0.3019         0.544      12
   3  -631.05406   1384.641        0.0921         0.166      12
   4  -631.07393   1383.413        0.0498         0.009      11
   5  -631.07853   1383.448        0.0216         0.055      12

VASP's OSZICAR for S4, on the final 3×3×2 k-mesh:
       N       E                     dE             d eps       ncg     rms          rms(c)
DAV:   1     0.399149839815E+04    0.39915E+04   -0.18315E+05  5700   0.164E+03
DAV:   2     0.354605066097E+03   -0.36369E+04   -0.32981E+04  5685   0.387E+02
DAV:   3    -0.640667793611E+03   -0.99527E+03   -0.95044E+03  8505   0.221E+02
DAV:   4    -0.730112602584E+03   -0.89445E+02   -0.88699E+02  8850   0.818E+01
DAV:   5    -0.732080068322E+03   -0.19675E+01   -0.19620E+01  8895   0.149E+01
DAV:   6    -0.732142773164E+03   -0.62705E-01   -0.62628E-01  7995   0.205E+00    0.226E+01
DAV:   7    -0.635091587095E+03    0.97051E+02   -0.11396E+01  7845   0.137E+01    0.228E+01
DAV:   8    -0.634767048189E+03    0.32454E+00   -0.25099E-01  8805   0.132E+00    0.225E+01
DAV:   9    -0.630431434799E+03    0.43356E+01   -0.16729E+01  8400   0.132E+01    0.135E+01
DAV:  10    -0.631335012912E+03   -0.90358E+00   -0.33470E+00  8430   0.360E+00    0.123E+01
DAV:  11    -0.631340929347E+03   -0.59164E-02   -0.16125E-01  8190   0.902E-01    0.120E+01
DAV:  12    -0.632049388876E+03   -0.70846E+00   -0.77470E-01  8160   0.229E+00    0.680E+00
DAV:  13    -0.631158347093E+03    0.89104E+00   -0.20216E+00  9090   0.553E+00    0.225E+00
DAV:  14    -0.631185254406E+03   -0.26907E-01   -0.29935E-01  6900   0.965E-01    0.205E+00
DAV:  15    -0.631187913166E+03   -0.26588E-02   -0.13611E-02 10035   0.414E-01    0.203E+00
DAV:  16    -0.631182463099E+03    0.54501E-02   -0.16673E-03  8835   0.138E-01    0.199E+00
DAV:  17    -0.631134181208E+03    0.48282E-01   -0.10231E-01  6600   0.630E-01    0.327E+00
DAV:  18    -0.631153594506E+03   -0.19413E-01   -0.88877E-02  8160   0.649E-01    0.552E+00
DAV:  19    -0.631146952973E+03    0.66415E-02   -0.55689E-03  7590   0.193E-01    0.529E+00
DAV:  20    -0.631138580448E+03    0.83725E-02   -0.28068E-03  8205   0.149E-01    0.471E+00
DAV:  21    -0.631096340324E+03    0.42240E-01   -0.72900E-02  6585   0.870E-01    0.128E+00
DAV:  22    -0.631099663460E+03   -0.33231E-02   -0.46659E-02  8490   0.513E-01    0.137E+00
DAV:  23    -0.631097506452E+03    0.21570E-02   -0.27161E-03  9000   0.156E-01    0.137E+00
DAV:  24    -0.631094729057E+03    0.27774E-02   -0.26767E-02  7845   0.622E-01    0.231E+00
DAV:  25    -0.631093568284E+03    0.11608E-02   -0.22397E-02  7155   0.268E-01    0.232E+00
DAV:  26    -0.631092263447E+03    0.13048E-02   -0.25516E-03  8670   0.139E-01    0.206E+00
DAV:  27    -0.631093160312E+03   -0.89686E-03   -0.27658E-04  8175   0.615E-02    0.219E+00
DAV:  28    -0.631093613086E+03   -0.45277E-03   -0.16228E-04  6540   0.429E-02    0.214E+00
DAV:  29    -0.631087225337E+03    0.63877E-02   -0.16771E-02  6420   0.470E-01    0.603E-01
DAV:  30    -0.631088116521E+03   -0.89118E-03   -0.11432E-02  8250   0.244E-01    0.724E-01
DAV:  31    -0.631088019786E+03    0.96735E-04   -0.48245E-04  7650   0.570E-02    0.642E-01
DAV:  32    -0.631087868288E+03    0.15150E-03   -0.36446E-04  8220   0.700E-02    0.367E-01
DAV:  33    -0.631087946513E+03   -0.78225E-04   -0.57983E-04  8310   0.577E-02    0.265E-01
DAV:  34    -0.631087977289E+03   -0.30776E-04   -0.55599E-05  5115   0.220E-02    0.240E-01
DAV:  35    -0.631087941744E+03    0.35545E-04   -0.95267E-05  7140   0.220E-02    0.212E-01
DAV:  36    -0.631087923036E+03    0.18708E-04   -0.82534E-05  5925   0.230E-02    0.204E-01
DAV:  37    -0.631087984896E+03   -0.61860E-04   -0.48525E-05  4620   0.237E-02    0.244E-01
DAV:  38    -0.631088026999E+03   -0.42102E-04   -0.25660E-05  3195   0.226E-02    0.277E-01
DAV:  39    -0.631088051459E+03   -0.24460E-04   -0.23812E-05  3180   0.238E-02    0.302E-01
DAV:  40    -0.631087972157E+03    0.79302E-04   -0.14984E-04  7695   0.342E-02    0.265E-01
DAV:  41    -0.631087934687E+03    0.37470E-04   -0.25387E-05  3345   0.134E-02    0.245E-01
DAV:  42    -0.631087931749E+03    0.29380E-05   -0.54049E-06  3150   0.149E-02
   1 F= -.63108793E+03 E0= -.63108793E+03  d E =-.874932E-55

S7, as DFT relaxed it:
P-1; a 10.205, b 10.695, c 13.101, α 91.2, β 91.8, γ 104.7
Al 2i 0.735 0.936 0.667
Al 2i 0.821 0.351 0.183
Al 2i 0.884 0.527 0.409
Al 2i 0.593 0.386 0.993
Al 2i 0.702 0.752 0.448
Bi 2i 0.463 0.829 0.249
Bi 2i 0.989 0.901 0.869
Cl 2i 0.105 0.432 0.765
Cl 2i 0.046 0.157 0.930
Cl 2i 0.791 0.157 0.709
Cl 2i 0.279 0.193 0.723
Cl 2i 0.366 0.390 0.985
Cl 2i 0.824 0.398 0.011
Cl 2i 0.815 0.311 0.357
Cl 2i 0.752 0.971 0.493
Cl 2i 0.492 0.072 0.337
Cl 2i 0.034 0.052 0.330
Cl 2i 0.071 0.254 0.549
Cl 2i 0.531 0.264 0.565
Cl 2i 0.528 0.166 0.963
Cl 2i 0.246 0.873 0.849
Cl 2i 0.722 0.884 0.840
Cl 2i 0.684 0.716 0.622
Cl 2i 0.621 0.418 0.817
Cl 2i 0.343 0.467 0.588
Cl 2i 0.886 0.468 0.580
Cl 2i 0.950 0.649 0.823
Cl 2i 0.404 0.642 0.830
Al has 6 Cl at 2.29–2.35 Å; Bi has 6 Cl at 2.65–2.79 Å.

The relaxation of S7 on the coarser k-mesh, printed by the script:
step   energy/eV  volume/Å³  force/(eV/Å)  pressure/GPa  cycles
   1  -631.10452   1369.816        0.1948         0.859      14
   2  -631.10491   1397.363        0.1925         0.497      12
   3  -631.15744   1382.146        0.0222         0.093      10

VASP's OSZICAR for S7, on the final 3×3×2 k-mesh:
       N       E                     dE             d eps       ncg     rms          rms(c)
DAV:   1    -0.631149266183E+03   -0.63115E+03   -0.28300E-04  6255   0.350E-02    0.122E-01
DAV:   2    -0.631149263778E+03    0.24050E-05   -0.70951E-06  4620   0.168E-02    0.116E-01
DAV:   3    -0.631149206574E+03    0.57204E-04   -0.94172E-06  4635   0.124E-02    0.718E-03
DAV:   4    -0.631149208279E+03   -0.17050E-05   -0.36593E-06  4500   0.134E-02    0.489E-03
DAV:   5    -0.631149206316E+03    0.19632E-05   -0.48024E-06  4500   0.830E-03
   1 F= -.63114921E+03 E0= -.63114921E+03  d E =-.449406E-94

S8, as DFT relaxed it:
P-1; a 10.596, b 11.046, c 14.347, α 74.5, β 68.5, γ 62.0
Al 2i 0.480 0.356 0.071
Al 2i 0.938 0.984 0.778
Al 2i 0.726 0.241 0.632
Al 2i 0.838 0.499 0.498
Al 2i 0.604 0.754 0.361
Bi 2i 0.715 0.042 0.195
Bi 2i 0.153 0.318 0.055
Cl 2i 0.648 0.827 0.189
Cl 2i 0.503 0.543 0.096
Cl 2i 0.217 0.480 0.120
Cl 2i 0.454 0.266 0.240
Cl 2i 0.733 0.235 0.030
Cl 2i 0.997 0.860 0.191
Cl 2i 0.879 0.814 0.758
Cl 2i 0.787 0.401 0.663
Cl 2i 0.475 0.396 0.665
Cl 2i 0.696 0.146 0.800
Cl 2i 0.968 0.069 0.608
Cl 2i 0.187 0.827 0.736
Cl 2i 0.786 0.333 0.466
Cl 2i 0.649 0.928 0.387
Cl 2i 0.351 0.901 0.404
Cl 2i 0.590 0.662 0.528
Cl 2i 0.855 0.597 0.332
Cl 2i 0.092 0.356 0.460
Cl 2i 0.104 0.094 0.050
Cl 2i 0.543 0.826 0.962
Cl 2i 0.869 0.479 0.118
Al has 6 Cl at 2.29–2.37 Å; Bi has 6 Cl at 2.62–2.85 Å.

The relaxation of S8 on the coarser k-mesh, printed by the script:
step   energy/eV  volume/Å³  force/(eV/Å)  pressure/GPa  cycles
   1  -631.00794   1360.438        0.3132         0.905       9
   2  -631.00635   1387.786        0.3092          0.57      12
   3   -631.0862   1371.424         0.053         0.104      10
   4  -631.08857   1371.048        0.0086         0.073      11

VASP's OSZICAR for S8, on the final 3×3×2 k-mesh:
       N       E                     dE             d eps       ncg     rms          rms(c)
DAV:   1    -0.631078631755E+03   -0.63108E+03   -0.10260E+01  5610   0.976E+00    0.591E+00
DAV:   2    -0.631100061477E+03   -0.21430E-01   -0.76872E-01  8940   0.345E+00    0.450E+00
DAV:   3    -0.631088623176E+03    0.11438E-01   -0.94007E-02  7200   0.924E-01    0.107E+00
DAV:   4    -0.631091920785E+03   -0.32976E-02   -0.47683E-02  8175   0.483E-01    0.716E-01
DAV:   5    -0.631091872734E+03    0.48051E-04   -0.28878E-03  7455   0.126E-01    0.786E-01
DAV:   6    -0.631091769923E+03    0.10281E-03   -0.16116E-04  8310   0.465E-02    0.835E-01
DAV:   7    -0.631092444976E+03   -0.67505E-03   -0.18959E-03  6660   0.122E-01    0.639E-01
DAV:   8    -0.631099269956E+03   -0.68250E-02   -0.25603E-02  7725   0.319E-01    0.300E+00
DAV:   9    -0.631092215275E+03    0.70547E-02   -0.69587E-03  6390   0.231E-01    0.182E+00
DAV:  10    -0.631092412604E+03   -0.19733E-03   -0.29593E-03  7530   0.104E-01    0.179E+00
DAV:  11    -0.631091289810E+03    0.11228E-02   -0.74222E-04  7065   0.689E-02    0.117E+00
DAV:  12    -0.631090843552E+03    0.44626E-03   -0.10576E-03  7710   0.624E-02    0.680E-01
DAV:  13    -0.631090307812E+03    0.53574E-03   -0.68125E-04  7470   0.744E-02    0.165E-01
DAV:  14    -0.631090345523E+03   -0.37711E-04   -0.49958E-04  7590   0.474E-02    0.157E-01
DAV:  15    -0.631090342136E+03    0.33872E-05   -0.10119E-05  3975   0.125E-02
   1 F= -.63109034E+03 E0= -.63109034E+03  d E =-.129649E-80

S10, as DFT relaxed it:
P-1; a 9.616, b 10.847, c 13.733, α 97.9, β 95.4, γ 100.7
Al 2i 0.870 0.056 0.935
Al 2i 0.871 0.375 0.936
Al 2i 0.598 0.836 0.793
Al 2i 0.318 0.918 0.659
Al 2i 0.290 0.226 0.644
Bi 2i 0.591 0.482 0.777
Bi 2i 0.992 0.314 0.488
Cl 2i 0.845 0.952 0.308
Cl 2i 0.973 0.764 0.092
Cl 2i 0.441 0.661 0.831
Cl 2i 0.229 0.864 0.490
Cl 2i 0.185 0.161 0.480
Cl 2i 0.694 0.886 0.957
Cl 2i 0.725 0.200 0.978
Cl 2i 0.427 0.961 0.822
Cl 2i 0.841 0.251 0.303
Cl 2i 0.883 0.656 0.323
Cl 2i 0.387 0.294 0.810
Cl 2i 0.697 0.497 0.966
Cl 2i 0.757 0.708 0.749
Cl 2i 0.827 0.477 0.554
Cl 2i 0.506 0.198 0.370
Cl 2i 0.029 0.551 0.901
Cl 2i 0.034 0.927 0.902
Cl 2i 0.562 0.608 0.407
Cl 2i 0.458 0.099 0.619
Cl 2i 0.216 0.674 0.230
Cl 2i 0.769 0.010 0.770
Al has 6 Cl at 2.31–2.35 Å; Bi has 6 Cl at 2.66–2.76 Å.

The relaxation of S10 on the coarser k-mesh, printed by the script:
step   energy/eV  volume/Å³  force/(eV/Å)  pressure/GPa  cycles
   1  -631.07915   1371.286        0.1571         0.857      13
   2  -631.07939   1398.859        0.1545         0.498      12
   3  -631.13504   1383.916        0.0282         0.087      11

VASP's OSZICAR for S10, on the final 3×2×2 k-mesh:
       N       E                     dE             d eps       ncg     rms          rms(c)
DAV:   1    -0.631125104792E+03   -0.63113E+03   -0.10177E+01  4590   0.970E+00    0.594E+00
DAV:   2    -0.631144029020E+03   -0.18924E-01   -0.73331E-01  7065   0.339E+00    0.441E+00
DAV:   3    -0.631134204395E+03    0.98246E-02   -0.10396E-01  5985   0.926E-01    0.948E-01
DAV:   4    -0.631136196404E+03   -0.19920E-02   -0.37110E-02  6285   0.424E-01    0.700E-01
DAV:   5    -0.631136108630E+03    0.87773E-04   -0.28770E-03  6390   0.131E-01    0.780E-01
DAV:   6    -0.631136033199E+03    0.75431E-04   -0.16810E-04  6525   0.435E-02    0.870E-01
DAV:   7    -0.631136193740E+03   -0.16054E-03   -0.36257E-03  5565   0.177E-01    0.952E-01
DAV:   8    -0.631135814983E+03    0.37876E-03   -0.39097E-03  6030   0.137E-01    0.137E+00
DAV:   9    -0.631135418849E+03    0.39613E-03   -0.78847E-04  5565   0.603E-02    0.118E+00
DAV:  10    -0.631135266895E+03    0.15195E-03   -0.22624E-04  6015   0.341E-02    0.104E+00
DAV:  11    -0.631134880790E+03    0.38610E-03   -0.52642E-04  6330   0.672E-02    0.452E-01
DAV:  12    -0.631134894686E+03   -0.13895E-04   -0.10854E-03  5925   0.683E-02    0.679E-02
DAV:  13    -0.631134906486E+03   -0.11801E-04   -0.14285E-04  5400   0.287E-02
   1 F= -.63113491E+03 E0= -.63113491E+03  d E =-.445009E-39

S12, as DFT relaxed it:
P-1; a 10.561, b 11.619, c 13.936, α 70.8, β 68.0, γ 63.1
Al 2i 0.120 0.368 0.065
Al 2i 0.013 0.106 0.195
Al 2i 0.769 0.158 0.664
Al 2i 0.551 0.633 0.935
Al 2i 0.686 0.108 0.201
Bi 2i 0.824 0.473 0.513
Bi 2i 0.576 0.817 0.369
Cl 2i 0.872 0.513 0.104
Cl 2i 0.255 0.956 0.162
Cl 2i 0.935 0.978 0.151
Cl 2i 0.061 0.221 0.024
Cl 2i 0.076 0.251 0.236
Cl 2i 0.197 0.494 0.114
Cl 2i 0.539 0.629 0.556
Cl 2i 0.010 0.011 0.632
Cl 2i 0.706 0.017 0.620
Cl 2i 0.802 0.260 0.488
Cl 2i 0.825 0.307 0.704
Cl 2i 0.876 0.650 0.563
Cl 2i 0.307 0.781 0.972
Cl 2i 0.371 0.239 0.019
Cl 2i 0.491 0.486 0.895
Cl 2i 0.440 0.250 0.236
Cl 2i 0.845 0.627 0.314
Cl 2i 0.480 0.702 0.289
Cl 2i 0.633 0.951 0.170
Cl 2i 0.649 0.013 0.379
Cl 2i 0.766 0.243 0.234
Al has 6 Cl at 2.29–2.35 Å; Bi has 6 Cl at 2.66–2.83 Å.

The relaxation of S12 on the coarser k-mesh, printed by the script:
step   energy/eV  volume/Å³  force/(eV/Å)  pressure/GPa  cycles
   1  -630.96281   1377.038        0.2435          0.88      22
   2  -630.96328   1403.748        0.2432         0.549      12
   3  -631.03623   1388.826        0.0671         0.099      10
   4  -631.04011   1387.662        0.0126         0.074      11

VASP's OSZICAR for S12, on the final 3×3×2 k-mesh:
       N       E                     dE             d eps       ncg     rms          rms(c)
DAV:   1    -0.631025960758E+03   -0.63103E+03   -0.10290E+01  6120   0.987E+00    0.572E+00
DAV:   2    -0.631061264977E+03   -0.35304E-01   -0.90689E-01  8970   0.352E+00    0.462E+00
DAV:   3    -0.631047754524E+03    0.13510E-01   -0.82788E-02  7065   0.937E-01    0.132E+00
DAV:   4    -0.631050853991E+03   -0.30995E-02   -0.49207E-02  8205   0.498E-01    0.770E-01
DAV:   5    -0.631050955955E+03   -0.10196E-03   -0.38211E-03  7515   0.141E-01    0.822E-01
DAV:   6    -0.631050890645E+03    0.65310E-04   -0.13993E-04  7965   0.410E-02    0.848E-01
DAV:   7    -0.631051676406E+03   -0.78576E-03   -0.19084E-03  7365   0.119E-01    0.848E-01
DAV:   8    -0.631052082890E+03   -0.40648E-03   -0.17805E-03  7590   0.815E-02    0.918E-01
DAV:   9    -0.631051974920E+03    0.10797E-03   -0.63877E-05  5775   0.251E-02    0.917E-01
DAV:  10    -0.631055724032E+03   -0.37491E-02   -0.12954E-02  6525   0.231E-01    0.232E+00
DAV:  11    -0.631051220949E+03    0.45031E-02   -0.37281E-03  7785   0.188E-01    0.160E+00
DAV:  12    -0.631050242635E+03    0.97831E-03   -0.30109E-03  6285   0.935E-02    0.127E+00
DAV:  13    -0.631050401644E+03   -0.15901E-03   -0.27030E-04  8085   0.497E-02    0.116E+00
DAV:  14    -0.631048964970E+03    0.14367E-02   -0.35101E-03  7485   0.153E-01    0.135E-01
DAV:  15    -0.631049199151E+03   -0.23418E-03   -0.26914E-03  7485   0.102E-01    0.212E-01
DAV:  16    -0.631049206418E+03   -0.72664E-05   -0.13793E-04  7110   0.335E-02
   1 F= -.63104921E+03 E0= -.63104921E+03  d E =-.227924E-64

S14, as DFT relaxed it:
R3; a 16.568, b 16.568, c 17.447, α 90.0, β 90.0, γ 120.0
Al 9b 0.152 0.712 0.570
Al 9b 0.975 0.762 0.565
Al 9b 0.107 0.486 0.570
Al 3a 0.000 0.000 0.235
Bi 9b 0.420 0.140 0.568
Bi 3a 0.000 0.000 0.548
Cl 9b 0.872 0.959 0.155
Cl 9b 0.101 0.795 0.644
Cl 9b 0.405 0.247 0.312
Cl 9b 0.215 0.304 0.312
Cl 9b 0.277 0.128 0.482
Cl 9b 0.326 0.348 0.494
Cl 9b 0.237 0.522 0.646
Cl 9b 0.021 0.360 0.652
Cl 9b 0.097 0.145 0.828
Cl 9b 0.460 0.021 0.491
Cl 9b 0.148 0.082 0.642
Cl 9b 0.594 0.753 0.494
Cl 9b 0.110 0.175 0.488
Cl 9b 0.958 0.086 0.315
Al has 6 Cl at 2.31–2.34 Å; Bi has 6 Cl at 2.68–2.76 Å.

The relaxation of S14 on the coarser k-mesh, printed by the script:
step   energy/eV  volume/Å³  force/(eV/Å)  pressure/GPa  cycles
   1  -631.10064   1370.117        0.2035         0.883      10
   2  -631.10577   1393.099        0.1912         0.592       9
   3  -631.15403   1382.467        0.0313         0.091      11

VASP's OSZICAR for S14, on the final 2×2×2 k-mesh:
       N       E                     dE             d eps       ncg     rms          rms(c)
DAV:   1    -0.631116854891E+03   -0.63112E+03   -0.10119E+01  2250   0.970E+00    0.580E+00
DAV:   2    -0.631140655402E+03   -0.23801E-01   -0.78075E-01  3585   0.354E+00    0.452E+00
DAV:   3    -0.631128625995E+03    0.12029E-01   -0.81912E-02  2895   0.895E-01    0.115E+00
DAV:   4    -0.631131727111E+03   -0.31011E-02   -0.43843E-02  3300   0.458E-01    0.711E-01
DAV:   5    -0.631131739256E+03   -0.12145E-04   -0.23561E-03  3030   0.111E-01    0.786E-01
DAV:   6    -0.631131584308E+03    0.15495E-03   -0.13664E-04  3255   0.420E-02    0.838E-01
DAV:   7    -0.631131590665E+03   -0.63568E-05   -0.21350E-04  2685   0.323E-02    0.969E-01
DAV:   8    -0.631141034453E+03   -0.94438E-02   -0.21810E-02  3000   0.368E-01    0.444E+00
DAV:   9    -0.631133819026E+03    0.72154E-02   -0.67808E-02  2775   0.761E-01    0.341E+00
DAV:  10    -0.631136631343E+03   -0.28123E-02   -0.37449E-02  3210   0.373E-01    0.313E+00
DAV:  11    -0.631131953845E+03    0.46775E-02   -0.31017E-03  3255   0.160E-01    0.190E+00
DAV:  12    -0.631130145181E+03    0.18087E-02   -0.75489E-03  3075   0.178E-01    0.674E-01
DAV:  13    -0.631130110851E+03    0.34330E-04   -0.13123E-03  3270   0.759E-02    0.326E-01
DAV:  14    -0.631130134869E+03   -0.24018E-04   -0.31971E-04  3075   0.394E-02    0.745E-02
DAV:  15    -0.631130140409E+03   -0.55402E-05   -0.11237E-04  2535   0.355E-02
   1 F= -.63113014E+03 E0= -.63113014E+03  d E =-.226899E-64

S30, as DFT relaxed it:
P-1; a 7.932, b 12.329, c 15.917, α 108.9, β 98.5, γ 104.0
Al 2i 0.310 0.740 0.547
Al 2i 0.117 0.971 0.587
Al 2i 0.722 0.449 0.671
Al 2i 0.841 0.853 0.191
Al 2i 0.464 0.320 0.279
Bi 2i 0.593 0.860 0.975
Bi 2i 0.036 0.601 0.132
Cl 2i 0.012 0.445 0.718
Cl 2i 0.658 0.883 0.818
Cl 2i 0.402 0.949 0.620
Cl 2i 0.831 0.982 0.539
Cl 2i 0.873 0.163 0.768
Cl 2i 0.443 0.133 0.855
Cl 2i 0.383 0.757 0.415
Cl 2i 0.049 0.943 0.718
Cl 2i 0.137 0.635 0.982
Cl 2i 0.819 0.657 0.751
Cl 2i 0.255 0.701 0.675
Cl 2i 0.275 0.900 0.944
Cl 2i 0.928 0.884 0.064
Cl 2i 0.772 0.826 0.321
Cl 2i 0.799 0.467 0.540
Cl 2i 0.557 0.526 0.369
Cl 2i 0.026 0.762 0.510
Cl 2i 0.597 0.733 0.598
Cl 2i 0.451 0.632 0.840
Cl 2i 0.281 0.354 0.895
Cl 2i 0.643 0.409 0.795
Al has 6 Cl at 2.31–2.35 Å; Bi has 6 Cl at 2.68–2.76 Å.

The relaxation of S30 on the coarser k-mesh, printed by the script:
step   energy/eV  volume/Å³  force/(eV/Å)  pressure/GPa  cycles
   1  -631.00983   1372.489        0.1631         0.853      14
   2  -631.01061   1400.092        0.1551         0.516      10
   3  -631.06173   1384.726        0.0215         0.093      10

VASP's OSZICAR for S30, on the final 3×2×2 k-mesh:
       N       E                     dE             d eps       ncg     rms          rms(c)
DAV:   1    -0.631065952892E+03   -0.63107E+03   -0.98973E+00  4650   0.962E+00    0.551E+00
DAV:   2    -0.631088066722E+03   -0.22114E-01   -0.84675E-01  7305   0.312E+00    0.465E+00
DAV:   3    -0.631082058326E+03    0.60084E-02   -0.11909E-01  6390   0.836E-01    0.513E-01
DAV:   4    -0.631081281075E+03    0.77725E-03   -0.21204E-02  6510   0.347E-01    0.793E-01
DAV:   5    -0.631081437394E+03   -0.15632E-03   -0.15341E-03  6300   0.830E-02    0.916E-01
DAV:   6    -0.631081176988E+03    0.26041E-03   -0.33082E-04  6900   0.549E-02    0.901E-01
DAV:   7    -0.631081600012E+03   -0.42302E-03   -0.20599E-03  6975   0.114E-01    0.117E+00
DAV:   8    -0.631081985971E+03   -0.38596E-03   -0.88469E-04  5835   0.602E-02    0.143E+00
DAV:   9    -0.631082019777E+03   -0.33806E-04   -0.77665E-05  4905   0.241E-02    0.148E+00
DAV:  10    -0.631082036978E+03   -0.17201E-04   -0.64578E-06  3120   0.118E-02    0.151E+00
DAV:  11    -0.631082828108E+03   -0.79113E-03   -0.33666E-04  6675   0.507E-02    0.211E+00
DAV:  12    -0.631082869052E+03   -0.40944E-04   -0.11398E-04  5130   0.197E-02    0.211E+00
DAV:  13    -0.631082790146E+03    0.78906E-04   -0.49548E-06  2880   0.100E-02    0.206E+00
DAV:  14    -0.631082043816E+03    0.74633E-03   -0.27722E-04  6390   0.462E-02    0.156E+00
DAV:  15    -0.631081556574E+03    0.48724E-03   -0.39135E-04  6345   0.419E-02    0.118E+00
DAV:  16    -0.631081364904E+03    0.19167E-03   -0.43802E-05  4065   0.181E-02    0.995E-01
DAV:  17    -0.631081133497E+03    0.23141E-03   -0.12343E-04  5760   0.257E-02    0.770E-01
DAV:  18    -0.631080888348E+03    0.24515E-03   -0.13458E-04  5985   0.261E-02    0.443E-01
DAV:  19    -0.631080700212E+03    0.18814E-03   -0.11358E-04  6285   0.246E-02    0.114E-01
DAV:  20    -0.631080683087E+03    0.17125E-04   -0.18048E-05  3165   0.114E-02    0.704E-02
DAV:  21    -0.631080680758E+03    0.23283E-05   -0.38169E-06  2640   0.118E-02
   1 F= -.63108068E+03 E0= -.63108068E+03  d E =-.112427E-38

S258, as DFT relaxed it:
P-1; a 10.139, b 10.631, c 13.062, α 88.6, β 89.1, γ 78.1
Al 2i 0.091 0.121 0.474
Al 2i 0.483 0.591 0.391
Al 2i 0.745 0.459 0.788
Al 2i 0.680 0.816 0.353
Al 2i 0.065 0.309 0.252
Bi 2i 0.171 0.733 0.962
Bi 2i 0.368 0.006 0.894
Cl 2i 0.808 0.242 0.829
Cl 2i 0.891 0.910 0.701
Cl 2i 0.107 0.984 0.899
Cl 2i 0.635 0.991 0.893
Cl 2i 0.549 0.189 0.642
Cl 2i 0.091 0.179 0.644
Cl 2i 0.379 0.967 0.694
Cl 2i 0.460 0.626 0.566
Cl 2i 0.708 0.679 0.745
Cl 2i 0.167 0.678 0.762
Cl 2i 0.134 0.899 0.512
Cl 2i 0.679 0.878 0.522
Cl 2i 0.707 0.753 0.183
Cl 2i 0.722 0.508 0.961
Cl 2i 0.028 0.529 0.219
Cl 2i 0.485 0.542 0.218
Cl 2i 0.428 0.747 0.925
Cl 2i 0.907 0.739 0.921
Cl 2i 0.967 0.661 0.573
Cl 2i 0.288 0.401 0.605
Cl 2i 0.747 0.405 0.617
Al has 6 Cl at 2.31–2.35 Å; Bi has 6 Cl at 2.66–2.78 Å.

The relaxation of S258 on the coarser k-mesh, printed by the script:
step   energy/eV  volume/Å³  force/(eV/Å)  pressure/GPa  cycles
   1  -630.89518   1366.849        0.1595         0.856      14
   2  -630.89324   1394.328        0.1563         0.523      12
   3     -630.95   1377.099         0.029         0.092      10

VASP's OSZICAR for S258, on the final 3×3×2 k-mesh:
       N       E                     dE             d eps       ncg     rms          rms(c)
DAV:   1    -0.630933768912E+03   -0.63093E+03   -0.99592E+00  5970   0.965E+00    0.554E+00
DAV:   2    -0.630954142017E+03   -0.20373E-01   -0.83234E-01  8985   0.308E+00    0.466E+00
DAV:   3    -0.630946833885E+03    0.73081E-02   -0.10995E-01  7545   0.850E-01    0.551E-01
DAV:   4    -0.630946781542E+03    0.52343E-04   -0.21733E-02  8070   0.362E-01    0.754E-01
DAV:   5    -0.630946873014E+03   -0.91472E-04   -0.17306E-03  8280   0.925E-02    0.859E-01
DAV:   6    -0.630946718025E+03    0.15499E-03   -0.16595E-04  7875   0.418E-02    0.902E-01
DAV:   7    -0.630948395217E+03   -0.16772E-02   -0.46463E-03  8580   0.190E-01    0.240E+00
DAV:   8    -0.630948444783E+03   -0.49566E-04   -0.17226E-02  7710   0.439E-01    0.318E+00
DAV:   9    -0.630947683305E+03    0.76148E-03   -0.63489E-03  6915   0.169E-01    0.224E+00
DAV:  10    -0.630946903193E+03    0.78011E-03   -0.46504E-04  8160   0.652E-02    0.188E+00
DAV:  11    -0.630946461007E+03    0.44219E-03   -0.38453E-04  7635   0.419E-02    0.157E+00
DAV:  12    -0.630945869097E+03    0.59191E-03   -0.15027E-03  8970   0.117E-01    0.358E-01
DAV:  13    -0.630946082364E+03   -0.21327E-03   -0.14096E-03  7020   0.698E-02    0.883E-02
DAV:  14    -0.630946113414E+03   -0.31050E-04   -0.98161E-05  6555   0.289E-02    0.129E-01
DAV:  15    -0.630946073298E+03    0.40116E-04   -0.38350E-06  3615   0.967E-03    0.737E-02
DAV:  16    -0.630946071044E+03    0.22541E-05   -0.31310E-06  3600   0.761E-03
   1 F= -.63094607E+03 E0= -.63094607E+03  d E =-.365582E-47

S496, as DFT relaxed it:
P1; a 9.342, b 9.535, c 9.840, α 101.9, β 91.0, γ 114.4
Al 0.010 0.845 0.609
Al 0.580 0.255 0.480
Al 0.977 0.118 0.214
Al 0.522 0.511 0.114
Al 0.302 0.685 0.916
Bi 0.882 0.164 0.646
Bi 0.682 0.202 0.029
Cl 0.935 0.711 0.760
Cl 0.069 0.984 0.083
Cl 0.389 0.911 0.861
Cl 0.416 0.279 0.975
Cl 0.410 0.556 0.286
Cl 0.759 0.538 0.170
Cl 0.533 0.662 0.963
Cl 0.801 0.854 0.506
Cl 0.134 0.096 0.718
Cl 0.099 0.206 0.422
Cl 0.187 0.494 0.737
Cl 0.495 0.398 0.612
Cl 0.777 0.010 0.851
Cl 0.723 0.999 0.214
Cl 0.992 0.326 0.139
Cl 0.794 0.364 0.843
Cl 0.141 0.782 0.458
Cl 0.190 0.689 0.095
Cl 0.462 0.170 0.272
Cl 0.560 0.047 0.558
Cl 0.834 0.372 0.479
Al has 4 Cl at 2.07–2.30 Å; Bi has 7 or 8 Cl at 2.59–3.19 Å (and, on one site, the next at 3.16).

The relaxation of S496 on the coarser k-mesh, printed by the script:
step   energy/eV  volume/Å³  force/(eV/Å)  pressure/GPa  cycles
   1  -314.83452    781.395         0.443         0.687      11
   2  -314.82618    797.123        0.4353         0.477      10
   3  -314.88003     777.47         0.084         0.138      12
   4  -314.88216    776.218        0.0189         0.069      11

VASP's OSZICAR for S496, on the final 3×3×3 k-mesh:
       N       E                     dE             d eps       ncg     rms          rms(c)
DAV:   1    -0.314891850431E+03   -0.31489E+03   -0.45895E+00  4260   0.955E+00    0.428E+00
DAV:   2    -0.314884640866E+03    0.72096E-02   -0.31781E-01  6040   0.248E+00    0.342E+00
DAV:   3    -0.314882483504E+03    0.21574E-02   -0.62483E-02  5712   0.102E+00    0.614E-01
DAV:   4    -0.314882119183E+03    0.36432E-03   -0.10617E-02  5672   0.424E-01    0.425E-01
DAV:   5    -0.314882244126E+03   -0.12494E-03   -0.17970E-03  5176   0.133E-01    0.324E-01
DAV:   6    -0.314882329476E+03   -0.85350E-04   -0.21886E-04  5552   0.632E-02    0.152E-01
DAV:   7    -0.314882406073E+03   -0.76597E-04   -0.70298E-05  4288   0.282E-02    0.310E-02
DAV:   8    -0.314882395419E+03    0.10654E-04   -0.68382E-06  2648   0.163E-02    0.143E-02
DAV:   9    -0.314882394208E+03    0.12109E-05   -0.66612E-06  2408   0.184E-02
   1 F= -.31488239E+03 E0= -.31488239E+03  d E =-.245564E-38

S499, as DFT relaxed it:
P1; a 6.836, b 8.962, c 28.354, α 85.7, β 87.8, γ 68.8
Al 0.860 0.883 0.974
Al 0.643 0.232 0.681
Al 0.791 0.893 0.599
Al 0.684 0.605 0.685
Al 0.362 0.887 0.824
Al 0.068 0.395 0.475
Al 0.796 0.748 0.182
Al 0.585 0.509 0.134
Al 0.578 0.130 0.143
Al 0.569 0.393 0.323
Bi 0.297 0.529 0.899
Bi 0.924 0.244 0.905
Bi 0.503 0.045 0.397
Bi 0.133 0.758 0.403
Cl 0.791 0.394 0.508
Cl 0.924 0.711 0.660
Cl 0.631 0.884 0.786
Cl 0.532 0.108 0.627
Cl 0.806 0.471 0.747
Cl 0.133 0.131 0.817
Cl 0.636 0.791 0.557
Cl 0.407 0.825 0.900
Cl 0.074 0.636 0.985
Cl 0.388 0.782 0.679
Cl 0.277 0.261 0.942
Cl 0.637 0.438 0.960
Cl 0.229 0.717 0.804
Cl 0.008 0.043 0.996
Cl 0.036 0.965 0.574
Cl 0.939 0.514 0.862
Cl 0.371 0.345 0.720
Cl 0.711 0.420 0.633
Cl 0.840 0.936 0.898
Cl 0.923 0.068 0.708
Cl 0.579 0.327 0.845
Cl 0.576 0.913 0.008
Cl 0.446 0.372 0.183
Cl 0.836 0.351 0.280
Cl 0.907 0.507 0.140
Cl 0.652 0.005 0.214
Cl 0.378 0.647 0.318
Cl 0.392 0.646 0.079
Cl 0.624 0.330 0.398
Cl 0.312 0.159 0.487
Cl 0.302 0.121 0.115
Cl 0.481 0.774 0.441
Cl 0.846 0.956 0.456
Cl 0.392 0.248 0.306
Cl 0.185 0.571 0.498
Cl 0.736 0.262 0.096
Cl 0.148 0.023 0.359
Cl 0.027 0.659 0.234
Cl 0.832 0.885 0.116
Cl 0.044 0.449 0.399
Cl 0.490 0.718 0.189
Cl 0.784 0.851 0.342
Al has 4 or 5 Cl at 2.07–2.43 Å; Bi has 7 Cl at 2.62–3.05 Å.

The relaxation of S499 on the coarser k-mesh, printed by the script:
step   energy/eV  volume/Å³  force/(eV/Å)  pressure/GPa  cycles
   1  -629.56675   1606.017        0.3786         0.661       9
   2   -629.5599   1638.341        0.3833         0.458      13
   3  -629.63215   1614.672        0.0433         0.071      11
   4  -629.63418   1614.476        0.0152         0.054      13

VASP's OSZICAR for S499, on the final 4×3×1 k-mesh:
       N       E                     dE             d eps       ncg     rms          rms(c)
DAV:   1    -0.629641416353E+03   -0.62964E+03   -0.90739E+00  4245   0.933E+00    0.594E+00
DAV:   2    -0.629640742399E+03    0.67395E-03   -0.76638E-01  6210   0.278E+00    0.495E+00
DAV:   3    -0.629634841291E+03    0.59011E-02   -0.11988E-01  5985   0.961E-01    0.715E-01
DAV:   4    -0.629634656256E+03    0.18504E-03   -0.28302E-02  5460   0.439E-01    0.553E-01
DAV:   5    -0.629634646375E+03    0.98806E-05   -0.27351E-03  5985   0.122E-01    0.478E-01
DAV:   6    -0.629634637416E+03    0.89588E-05   -0.28551E-04  4980   0.441E-02    0.270E-01
DAV:   7    -0.629634712546E+03   -0.75130E-04   -0.34072E-04  5010   0.456E-02    0.823E-02
DAV:   8    -0.629634686999E+03    0.25547E-04   -0.85512E-05  4830   0.217E-02    0.379E-02
DAV:   9    -0.629634684521E+03    0.24783E-05   -0.11809E-05  2655   0.115E-02
   1 F= -.62963468E+03 E0= -.62963468E+03  d E =-.113319E-39
